# Charges and bonding: Ba2Ge3Br16, polymorph S7

Calculated with VASP (r²SCAN+rVV10, r²SCAN and HSE06).

The nominal charges in Ba2Ge3Br16 are Ba +2, Ge +4 and Br -1.

Charges and bonding of Ba2Ge3Br16 in polymorph S7
Structure: S7 (P1), 42 atoms
Method: Bader basins of the density in r²SCAN with rVV10, by critic2

Bader charges (e) and basin volumes (Å³), as each element's mean (± is the change with lighter settings and to HSE06, and at least 0.01)
Ba: +1.57 ± 0.01, nominal charge +2, volume 29.0
Ge: +1.50 ± 0.04, nominal charge +4, volume 13.3
Br: -0.48 ± 0.01, nominal charge -1, volume 41.0, sites from -0.78 to -0.36
Nominal charges are assumed with the formula, for every polymorph alike, and need not be this structure's oxidation states

Hirshfeld charges (e), as each element's mean
Ba +0.30, Ge +0.39, Br -0.11

Least density on the line between neighbours (e/Å³), as a mean, with their mean distance and the ELF there
Ge–Br: 0.68 at 2.29 Å, ELF 0.59
Ba–Br: 0.13 at 3.31 Å, ELF 0.09

Range of the smooth density's electrostatic energy at the nuclei, among each element's sites (eV; not core levels: no exchange, correlation or one-centre terms)
Ba 0.08, Ge 0.19, Br 1.76

Wall time and hardware
Rough PBE steps, only to start the orbitals (for the charges), in VASP at 600 eV, 42 atoms of S7 (P1), 4 k-points, 212 bands: 432 s on 16 CPU cores (Intel(R) Xeon(R) Processor)
r²SCAN+rVV10, self-consistent (for the charges), in VASP at 600 eV, 42 atoms of S7 (P1), 4 k-points, 212 bands: 740 s on 16 CPU cores (Intel(R) Xeon(R) Processor)
r²SCAN+rVV10, ELF of converged orbitals (for the charges), in VASP at 600 eV, 42 atoms of S7 (P1), 4 k-points, 212 bands: 20 s on 16 CPU cores (Intel(R) Xeon(R) Processor)
Rough PBE steps, only to start the orbitals (for the charges' error bars), in VASP at 500 eV, 42 atoms of S7 (P1), 4 k-points, 212 bands: 140 s on 16 CPU cores (AMD EPYC)
r²SCAN, self-consistent (for the charges' error bars), in VASP at 500 eV, 42 atoms of S7 (P1), 4 k-points, 212 bands: 195 s on 16 CPU cores (AMD EPYC)
HSE06, self-consistent from converged r²SCAN orbitals (for the charges' error bars), in VASP at 500 eV, 42 atoms of S7 (P1), 4 k-points, 184 bands: 3082 s on 16 CPU cores (AMD EPYC)
Bader basins in critic2, 42 atoms of S7 (P1), grid 144×144×256: 22.4 s with 16 CPU threads (Intel(R) Xeon(R) Processor)
Hirshfeld charges in critic2, 42 atoms of S7 (P1), grid 144×144×256: 40.6 s with 16 CPU threads (Intel(R) Xeon(R) Processor)
